# A search under pressure: CrGaPRu3O9

DFT here is VASP in r²SCAN+rVV10.

S1 at 5 GPa, as DFT relaxed it:
P-1; a 5.723, b 6.912, c 8.736, α 68.6, β 80.3, γ 66.9
Cr 2i 0.758 0.498 0.494
Ga 2i 0.252 0.005 0.492
P 2i 0.498 0.564 0.164
Ru 2i 0.051 0.007 0.176
Ru 2i 0.384 0.011 0.824
Ru 2i 0.850 0.497 0.863
O 2i 0.524 0.520 0.348
O 2i 0.043 0.506 0.355
O 2i 0.604 0.830 0.430
O 2i 0.719 0.166 0.265
O 2i 0.255 0.160 0.238
O 2i 0.095 0.837 0.433
O 2i 0.776 0.516 0.090
O 2i 0.960 0.827 0.077
O 2i 0.588 0.157 0.910
Cr has 6 O at 1.86–2.01 Å; Ga has 6 O at 1.96–2.07 Å; P has 3 O at 1.54–1.68 Å; Ru has 5 or 6 O at 1.90–2.21 Å; P–Ru contacts of 2.25 Å; Ru–Ru contacts of 2.54 Å.

VASP's OSZICAR for S1 at 5 GPa, and the stress from its OUTCAR, to which the script adds a correction for the finite basis (the Pulay stress):
       N       E                     dE             d eps       ncg     rms          rms(c)
DAV:   1     0.703183187181E+04    0.70318E+04   -0.13607E+05 23184   0.225E+03
DAV:   2     0.871697876821E+03   -0.61601E+04   -0.58423E+04 24428   0.114E+03
DAV:   3    -0.368019475271E+03   -0.12397E+04   -0.11376E+04 39212   0.496E+02
DAV:   4    -0.511678674654E+03   -0.14366E+03   -0.13510E+03 44328   0.214E+02
DAV:   5    -0.521323571143E+03   -0.96449E+01   -0.88467E+01 42440   0.437E+01
DAV:   6    -0.522517028924E+03   -0.11935E+01   -0.11240E+01 44504   0.155E+01    0.643E+01
DAV:   7    -0.369933279065E+03    0.15258E+03   -0.88859E+01 40352   0.758E+01    0.343E+01
DAV:   8    -0.368050933786E+03    0.18823E+01   -0.46813E+01 41728   0.367E+01    0.269E+01
DAV:   9    -0.369861408221E+03   -0.18105E+01   -0.15754E+01 41752   0.239E+01    0.198E+01
DAV:  10    -0.371868294123E+03   -0.20069E+01   -0.18101E+00 42264   0.130E+01    0.135E+01
DAV:  11    -0.373024908891E+03   -0.11566E+01   -0.13670E+00 41864   0.788E+00    0.838E+00
DAV:  12    -0.373496573483E+03   -0.47166E+00   -0.58512E-01 41152   0.518E+00    0.547E+00
DAV:  13    -0.373617370610E+03   -0.12080E+00   -0.41589E-01 41064   0.320E+00    0.250E+00
DAV:  14    -0.373661809817E+03   -0.44439E-01   -0.10015E-01 42600   0.248E+00    0.142E+00
DAV:  15    -0.373675162461E+03   -0.13353E-01   -0.24955E-02 42152   0.101E+00    0.820E-01
DAV:  16    -0.373676462745E+03   -0.13003E-02   -0.69264E-03 42280   0.505E-01    0.697E-01
DAV:  17    -0.373677080124E+03   -0.61738E-03   -0.33716E-03 42376   0.435E-01    0.431E-01
DAV:  18    -0.373676840643E+03    0.23948E-03   -0.16211E-03 41736   0.293E-01    0.207E-01
DAV:  19    -0.373676802052E+03    0.38591E-04   -0.57505E-04 41432   0.118E-01    0.175E-01
DAV:  20    -0.373676637181E+03    0.16487E-03   -0.21575E-04 36560   0.580E-02    0.123E-01
DAV:  21    -0.373676583380E+03    0.53801E-04   -0.22229E-04 38456   0.125E-01    0.603E-02
DAV:  22    -0.373676522542E+03    0.60839E-04   -0.63445E-05 27296   0.417E-02    0.275E-02
DAV:  23    -0.373676489084E+03    0.33457E-04   -0.23164E-05 22912   0.366E-02    0.850E-03
DAV:  24    -0.373676492055E+03   -0.29708E-05   -0.90752E-06 20600   0.267E-02
   1 F= -.37367649E+03 E0= -.37367649E+03  d E =-.300214E-11  mag=     7.9997
  in kB      41.70803    41.41890    41.03705     0.08149     0.19018     0.31906
  external pressure =       41.39 kB  Pullay stress =        0.00 kB

S24 at 5 GPa, as DFT relaxed it:
P1; a 5.703, b 6.930, c 8.753, α 69.0, β 80.3, γ 66.2
Cr 0.756 0.504 0.495
Cr 0.240 0.507 0.506
Ga 0.251 0.009 0.495
Ga 0.750 0.987 0.521
P 0.543 0.462 0.192
P 0.495 0.450 0.835
Ru 0.057 0.013 0.173
Ru 0.949 0.000 0.826
Ru 0.382 0.020 0.830
Ru 0.607 0.996 0.171
Ru 0.844 0.506 0.864
Ru 0.152 0.498 0.141
O 0.525 0.520 0.349
O 0.039 0.513 0.355
O 0.092 0.844 0.433
O 0.705 0.185 0.263
O 0.247 0.164 0.241
O 0.902 0.169 0.568
O 0.952 0.507 0.645
O 0.471 0.489 0.652
O 0.285 0.841 0.740
O 0.604 0.839 0.428
O 0.396 0.174 0.568
O 0.746 0.847 0.766
O 0.774 0.520 0.092
O 0.216 0.497 0.909
O 0.965 0.830 0.075
O 0.034 0.183 0.923
O 0.584 0.170 0.909
O 0.405 0.875 0.083
Cr has 6 O at 1.86–2.03 Å; Ga has 6 O at 1.97–2.18 Å; P has 3 O at 1.54–1.69 Å; Ru has 5 or 6 O at 1.91–2.21 Å; P–Ru contacts of 2.24–2.25 Å; Ru–Ru contacts of 2.54–2.62 Å.

VASP's OSZICAR for S24 at 5 GPa, and the stress from its OUTCAR, to which the script adds a correction for the finite basis (the Pulay stress):
       N       E                     dE             d eps       ncg     rms          rms(c)
DAV:   1     0.705198290371E+04    0.70520E+04   -0.13568E+05 23232   0.225E+03
DAV:   2     0.877527717012E+03   -0.61745E+04   -0.58557E+04 24384   0.114E+03
DAV:   3    -0.366600952181E+03   -0.12441E+04   -0.11404E+04 39160   0.498E+02
DAV:   4    -0.511541639465E+03   -0.14494E+03   -0.13612E+03 44344   0.214E+02
DAV:   5    -0.521238231222E+03   -0.96966E+01   -0.89130E+01 41840   0.437E+01
DAV:   6    -0.522434183737E+03   -0.11960E+01   -0.11311E+01 44624   0.162E+01    0.642E+01
DAV:   7    -0.369861211603E+03    0.15257E+03   -0.89041E+01 40480   0.757E+01    0.340E+01
DAV:   8    -0.368034081957E+03    0.18271E+01   -0.45824E+01 41680   0.357E+01    0.257E+01
DAV:   9    -0.369966932622E+03   -0.19329E+01   -0.12343E+01 41840   0.219E+01    0.198E+01
DAV:  10    -0.371737728433E+03   -0.17708E+01   -0.15760E+00 41840   0.105E+01    0.150E+01
DAV:  11    -0.372943594119E+03   -0.12059E+01   -0.19162E+00 41080   0.912E+00    0.967E+00
DAV:  12    -0.373334730228E+03   -0.39114E+00   -0.66532E-01 41448   0.438E+00    0.590E+00
DAV:  13    -0.373504273259E+03   -0.16954E+00   -0.30869E-01 41256   0.357E+00    0.343E+00
DAV:  14    -0.373531173108E+03   -0.26900E-01   -0.17655E-01 41568   0.243E+00    0.172E+00
DAV:  15    -0.373563583866E+03   -0.32411E-01   -0.49354E-02 40936   0.211E+00    0.839E-01
DAV:  16    -0.373566845596E+03   -0.32617E-02   -0.12552E-02 42472   0.620E-01    0.769E-01
DAV:  17    -0.373567275981E+03   -0.43039E-03   -0.22929E-03 43208   0.260E-01    0.791E-01
DAV:  18    -0.373567307166E+03   -0.31185E-04   -0.56648E-04 40960   0.942E-02    0.903E-01
DAV:  19    -0.373567459984E+03   -0.15282E-03   -0.19732E-03 40704   0.395E-01    0.547E-01
DAV:  20    -0.373567445348E+03    0.14637E-04   -0.53110E-04 41104   0.116E-01    0.492E-01
DAV:  21    -0.373567384058E+03    0.61290E-04   -0.16507E-04 36192   0.574E-02    0.464E-01
DAV:  22    -0.373567311463E+03    0.72595E-04   -0.58225E-05 25600   0.371E-02    0.412E-01
DAV:  23    -0.373567185011E+03    0.12645E-03   -0.41463E-05 24072   0.420E-02    0.316E-01
DAV:  24    -0.373567120612E+03    0.64400E-04   -0.16639E-05 20840   0.359E-02    0.263E-01
DAV:  25    -0.373567035258E+03    0.85354E-04   -0.11808E-05 20136   0.341E-02    0.191E-01
DAV:  26    -0.373567013730E+03    0.21528E-04   -0.72717E-06 19336   0.339E-02    0.177E-01
DAV:  27    -0.373566970352E+03    0.43378E-04   -0.94888E-06 18976   0.300E-02    0.148E-01
DAV:  28    -0.373566938191E+03    0.32160E-04   -0.74214E-06 18272   0.326E-02    0.131E-01
DAV:  29    -0.373566938329E+03   -0.13738E-06   -0.68747E-06 17496   0.287E-02
   1 F= -.37356694E+03 E0= -.37356694E+03  d E =-.851350E-09  mag=     8.0000
  in kB      41.73322    40.94136    41.30605     0.02230    -0.03378     0.23903
  external pressure =       41.33 kB  Pullay stress =        0.00 kB

S32 at 5 GPa, as DFT relaxed it:
P-1; a 5.680, b 6.939, c 8.771, α 69.7, β 80.3, γ 65.8
Cr 2i 0.258 0.998 0.495
Ga 2i 0.749 0.518 0.481
P 2i 0.046 0.952 0.192
Ru 2i 0.559 0.504 0.171
Ru 2i 0.889 0.515 0.834
Ru 2i 0.344 0.011 0.861
O 2i 0.029 0.011 0.348
O 2i 0.544 0.000 0.356
O 2i 0.104 0.333 0.430
O 2i 0.206 0.677 0.260
O 2i 0.748 0.657 0.238
O 2i 0.595 0.338 0.431
O 2i 0.279 0.006 0.092
O 2i 0.470 0.319 0.074
O 2i 0.091 0.639 0.918
Cr has 6 O at 1.87–2.03 Å; Ga has 6 O at 1.96–2.19 Å; P has 3 O at 1.54–1.67 Å; Ru has 5 or 6 O at 1.91–2.20 Å; P–Ru contacts of 2.23 Å; Ru–Ru contacts of 2.61 Å.

VASP's OSZICAR for S32 at 5 GPa, and the stress from its OUTCAR, to which the script adds a correction for the finite basis (the Pulay stress):
       N       E                     dE             d eps       ncg     rms          rms(c)
DAV:   1     0.704875525092E+04    0.70488E+04   -0.13608E+05 23176   0.225E+03
DAV:   2     0.877569821526E+03   -0.61712E+04   -0.58525E+04 24392   0.114E+03
DAV:   3    -0.366858320536E+03   -0.12444E+04   -0.11420E+04 39188   0.496E+02
DAV:   4    -0.511587914803E+03   -0.14473E+03   -0.13600E+03 44416   0.213E+02
DAV:   5    -0.521189453193E+03   -0.96015E+01   -0.88269E+01 41976   0.433E+01
DAV:   6    -0.522373677320E+03   -0.11842E+01   -0.11203E+01 44600   0.159E+01    0.647E+01
DAV:   7    -0.369994365980E+03    0.15238E+03   -0.92635E+01 40520   0.754E+01    0.339E+01
DAV:   8    -0.368527145777E+03    0.14672E+01   -0.46973E+01 41648   0.366E+01    0.274E+01
DAV:   9    -0.370050795973E+03   -0.15237E+01   -0.15657E+01 41360   0.234E+01    0.199E+01
DAV:  10    -0.372054378847E+03   -0.20036E+01   -0.18007E+00 42864   0.120E+01    0.131E+01
DAV:  11    -0.372873848694E+03   -0.81947E+00   -0.10715E+00 41032   0.721E+00    0.897E+00
DAV:  12    -0.373233049409E+03   -0.35920E+00   -0.43137E-01 42152   0.427E+00    0.669E+00
DAV:  13    -0.373515980472E+03   -0.28293E+00   -0.47728E-01 39968   0.417E+00    0.304E+00
DAV:  14    -0.373542925982E+03   -0.26946E-01   -0.17222E-01 43840   0.242E+00    0.178E+00
DAV:  15    -0.373558692670E+03   -0.15767E-01   -0.39835E-02 42352   0.196E+00    0.831E-01
DAV:  16    -0.373562065777E+03   -0.33731E-02   -0.98888E-03 41368   0.594E-01    0.659E-01
DAV:  17    -0.373562525148E+03   -0.45937E-03   -0.35342E-03 42512   0.349E-01    0.480E-01
DAV:  18    -0.373562208225E+03    0.31692E-03   -0.14572E-03 41520   0.288E-01    0.308E-01
DAV:  19    -0.373562316921E+03   -0.10870E-03   -0.10100E-03 39272   0.219E-01    0.150E-01
DAV:  20    -0.373562250840E+03    0.66081E-04   -0.47479E-04 42096   0.159E-01    0.817E-02
DAV:  21    -0.373562165545E+03    0.85295E-04   -0.16380E-04 37232   0.749E-02    0.594E-02
DAV:  22    -0.373561995931E+03    0.16961E-03   -0.77592E-05 29328   0.543E-02    0.748E-02
DAV:  23    -0.373562193005E+03   -0.19707E-03   -0.38652E-05 24192   0.570E-02    0.111E-01
DAV:  24    -0.373562279256E+03   -0.86251E-04   -0.11299E-05 20104   0.353E-02    0.190E-01
DAV:  25    -0.373562194800E+03    0.84456E-04   -0.52362E-06 19848   0.307E-02    0.112E-01
DAV:  26    -0.373562151338E+03    0.43463E-04   -0.35203E-06 19388   0.218E-02    0.769E-02
DAV:  27    -0.373562149621E+03    0.17168E-05   -0.26223E-06 18944   0.222E-02
   1 F= -.37356215E+03 E0= -.37356215E+03  d E =-.581372E-07  mag=     8.0006
  in kB      41.57995    41.16296    41.01400     0.06964     0.13660     0.32539
  external pressure =       41.25 kB  Pullay stress =        0.00 kB

GaPO4 at 5 GPa, as DFT relaxed it:
Cmcm; a 5.162, b 7.518, c 6.062, α 90.0, β 90.0, γ 90.0
Ga 4b 0.500 0.000 0.000
P 4c 0.500 0.353 0.250
O 8f 0.500 0.248 0.039
O 8g 0.245 0.025 0.750
Ga has 6 O at 1.88–2.02 Å; P has 4 O at 1.51–1.56 Å.

VASP's OSZICAR for GaPO4 at 5 GPa, and the stress from its OUTCAR, to which the script adds a correction for the finite basis (the Pulay stress):
       N       E                     dE             d eps       ncg     rms          rms(c)
DAV:   1    -0.113728446475E+03   -0.11373E+03   -0.30726E+00  7048   0.200E+01    0.258E+00
DAV:   2    -0.113713079624E+03    0.15367E-01   -0.25111E-01  8208   0.680E+00    0.212E+00
DAV:   3    -0.113715274398E+03   -0.21948E-02   -0.36118E-02  7952   0.141E+00    0.161E+00
DAV:   4    -0.113714204471E+03    0.10699E-02   -0.10033E-02  8752   0.978E-01    0.444E-01
DAV:   5    -0.113713531238E+03    0.67323E-03   -0.15907E-03  7952   0.513E-01    0.199E-01
DAV:   6    -0.113713482255E+03    0.48983E-04   -0.46010E-04  7888   0.142E-01    0.142E-01
DAV:   7    -0.113712999615E+03    0.48264E-03   -0.23609E-04  8476   0.177E-01    0.871E-02
DAV:   8    -0.113713209154E+03   -0.20954E-03   -0.37264E-05  7144   0.880E-02    0.359E-02
DAV:   9    -0.113713156370E+03    0.52784E-04   -0.67405E-06  5288   0.187E-02    0.270E-03
DAV:  10    -0.113713225971E+03   -0.69602E-04   -0.11582E-06  4604   0.168E-02    0.394E-02
DAV:  11    -0.113713169227E+03    0.56745E-04   -0.47897E-07  4448   0.859E-03    0.319E-03
DAV:  12    -0.113713168680E+03    0.54656E-06   -0.33557E-07  4416   0.472E-03
   1 F= -.11371317E+03 E0= -.11371317E+03  d E =-.258015E-11
  in kB      45.33491    44.65497    44.67962     0.00000    -0.00000     0.00000
  external pressure =       44.89 kB  Pullay stress =        0.00 kB

Ru at 5 GPa, as DFT relaxed it:
P63/mmc; a 2.680, b 2.680, c 4.244, α 90.0, β 90.0, γ 120.0
Ru 2d 0.333 0.667 0.750
Ru has 12 neighbours at 2.63–2.68 Å.

VASP's OSZICAR for Ru at 5 GPa, and the stress from its OUTCAR, to which the script adds a correction for the finite basis (the Pulay stress):
       N       E                     dE             d eps       ncg     rms          rms(c)
DAV:   1    -0.497040598812E+02   -0.49704E+02   -0.22464E-01 10544   0.555E+00    0.505E-01
DAV:   2    -0.497051331669E+02   -0.10733E-02   -0.20885E-02 12040   0.158E+00    0.288E-01
DAV:   3    -0.497048607812E+02    0.27239E-03   -0.82909E-04 12376   0.336E-01    0.805E-02
DAV:   4    -0.497047899974E+02    0.70784E-04   -0.40427E-05 10792   0.588E-02    0.610E-03
DAV:   5    -0.497047894013E+02    0.59613E-06   -0.28510E-06 11240   0.133E-02
   1 F= -.49704789E+02 E0= -.49699638E+02  d E =-.103025E-01
  in kB      48.61581    48.61581    25.60536    -0.00000     0.00000     0.00000
  external pressure =       40.95 kB  Pullay stress =        0.00 kB

RuO2 at 5 GPa, as DFT relaxed it:
P42/mnm; a 4.436, b 4.436, c 3.096, α 90.0, β 90.0, γ 90.0
Ru 2b 0.000 0.000 0.500
O 4f 0.306 0.694 0.500
Ru has 6 O at 1.92–1.97 Å.

VASP's OSZICAR for RuO2 at 5 GPa, and the stress from its OUTCAR, to which the script adds a correction for the finite basis (the Pulay stress):
       N       E                     dE             d eps       ncg     rms          rms(c)
DAV:   1    -0.814088827033E+02   -0.81409E+02   -0.27277E+00 12392   0.288E+01    0.722E+00
DAV:   2    -0.803898140691E+02    0.10191E+01   -0.28194E+00 11372   0.308E+01    0.348E+00
DAV:   3    -0.801907712646E+02    0.19904E+00   -0.34949E-01 11460   0.116E+01    0.666E-01
DAV:   4    -0.801911880461E+02   -0.41678E-03   -0.30666E-02 12756   0.174E+00    0.409E-01
DAV:   5    -0.801916631650E+02   -0.47512E-03   -0.51097E-03 11840   0.839E-01    0.141E-01
DAV:   6    -0.801915509627E+02    0.11220E-03   -0.42330E-04 11440   0.373E-01    0.771E-02
DAV:   7    -0.801915031741E+02    0.47789E-04   -0.36013E-04 11944   0.216E-01    0.138E-02
DAV:   8    -0.801915009170E+02    0.22571E-05   -0.21794E-05 12156   0.556E-02    0.984E-03
DAV:   9    -0.801915013712E+02   -0.45415E-06   -0.59841E-07  5176   0.113E-02
   1 F= -.80191501E+02 E0= -.80183921E+02  d E =-.151614E-01
  in kB      42.09086    42.09086    43.71874     0.00000     0.00000     0.00000
  external pressure =       42.63 kB  Pullay stress =        0.00 kB

Cr2O3 at 5 GPa, as DFT relaxed it:
R-3c; a 4.960, b 4.960, c 13.376, α 90.0, β 90.0, γ 120.0
Cr 12c 0.333 0.667 0.017
O 18e 0.635 0.969 0.917
Cr has 6 O at 1.95–2.01 Å.

VASP's OSZICAR for Cr2O3 at 5 GPa, and the stress from its OUTCAR, to which the script adds a correction for the finite basis (the Pulay stress):
       N       E                     dE             d eps       ncg     rms          rms(c)
DAV:   1     0.262900557702E+04    0.26290E+04   -0.45833E+04 17408   0.254E+03
DAV:   2     0.316359741685E+03   -0.23126E+04   -0.22199E+04 18384   0.123E+03
DAV:   3    -0.111789188721E+03   -0.42815E+03   -0.39016E+03 25944   0.648E+02
DAV:   4    -0.176079204215E+03   -0.64290E+02   -0.58760E+02 27328   0.271E+02
DAV:   5    -0.183186362621E+03   -0.71072E+01   -0.67028E+01 27504   0.878E+01
DAV:   6    -0.184050053568E+03   -0.86369E+00   -0.81975E+00 27408   0.276E+01    0.400E+01
DAV:   7    -0.126580636299E+03    0.57469E+02   -0.47104E+01 23536   0.126E+02    0.215E+01
DAV:   8    -0.124617274316E+03    0.19634E+01   -0.32426E+01 26400   0.820E+01    0.167E+01
DAV:   9    -0.124920927374E+03   -0.30365E+00   -0.21266E+00 26256   0.324E+01    0.142E+01
DAV:  10    -0.124744409964E+03    0.17652E+00   -0.30071E+00 27056   0.226E+01    0.819E+00
DAV:  11    -0.125159290644E+03   -0.41488E+00   -0.53619E-01 26856   0.139E+01    0.190E+00
DAV:  12    -0.125176305389E+03   -0.17015E-01   -0.20771E-01 28160   0.749E+00    0.715E-01
DAV:  13    -0.125177423538E+03   -0.11181E-02   -0.12754E-02 26496   0.209E+00    0.463E-01
DAV:  14    -0.125179092757E+03   -0.16692E-02   -0.21828E-03 28160   0.773E-01    0.123E-01
DAV:  15    -0.125179252223E+03   -0.15947E-03   -0.14658E-04 27576   0.201E-01    0.632E-02
DAV:  16    -0.125179255251E+03   -0.30283E-05   -0.12057E-04 24936   0.246E-01    0.495E-02
DAV:  17    -0.125179270224E+03   -0.14972E-04   -0.14982E-05 17960   0.654E-02    0.262E-02
DAV:  18    -0.125179284821E+03   -0.14597E-04   -0.98767E-06 14000   0.593E-02    0.107E-02
DAV:  19    -0.125179284020E+03    0.80075E-06   -0.42858E-06 10472   0.465E-02
   1 F= -.12517928E+03 E0= -.12517928E+03  d E =-.121445E-13  mag=    12.0001
  in kB      32.14471    32.14471    32.44971    -0.00000     0.00000     0.00000
  external pressure =       32.25 kB  Pullay stress =        0.00 kB
